# Searches of neighbouring compositions: TaBi6SbF40

DFT here is VASP in r²SCAN+rVV10. “The potential” is a learned interatomic potential.

TaBiF8, as DFT relaxed it:
P21212; a 4.972, b 5.013, c 11.131, α 90.0, β 90.0, γ 90.0
Ta 2b 0.500 0.000 0.671
Bi 2b 0.000 0.500 0.894
F 4c 0.284 0.691 0.700
F 4c 0.260 0.152 0.795
F 4c 0.153 0.245 0.040
F 4c 0.278 0.156 0.557
Ta has 6 F at 1.85–1.98 Å; Bi has 6 F at 2.20–2.43 Å.

The relaxation of TaBiF8 on the coarser k-mesh, printed by the script:
step   energy/eV  volume/Å³  force/(eV/Å)  pressure/GPa  cycles
   1  -325.40638    281.461        0.5071         1.787      12
   2  -325.41242    275.869           0.5         2.372      11
   3  -325.44993    277.246        0.0584        -0.189      14
   4  -325.44876    279.515        0.0907        -0.409      14
   5  -325.45667    278.336        0.0164         0.037      14
   6  -325.45665    277.462         0.016             0      11

VASP's OSZICAR for TaBiF8, on the final 5×5×2 k-mesh:
       N       E                     dE             d eps       ncg     rms          rms(c)
DAV:   1    -0.325487791959E+03   -0.32549E+03   -0.36781E+00  5848   0.186E+01    0.587E+01
DAV:   2    -0.325465816079E+03    0.21976E-01   -0.54877E-01  6184   0.897E+00    0.370E+01
DAV:   3    -0.325459320029E+03    0.64961E-02   -0.71799E-02  7224   0.532E+00    0.525E-01
DAV:   4    -0.325457479743E+03    0.18403E-02   -0.28497E-02  6392   0.193E+00    0.131E+00
DAV:   5    -0.325457043816E+03    0.43593E-03   -0.75297E-03  7080   0.673E-01    0.217E-01
DAV:   6    -0.325456918003E+03    0.12581E-03   -0.14716E-03  7240   0.680E-01    0.567E-01
DAV:   7    -0.325456674800E+03    0.24320E-03   -0.48661E-04  6208   0.227E-01    0.372E-01
DAV:   8    -0.325456641295E+03    0.33505E-04   -0.28280E-04  5792   0.264E-01    0.693E-02
DAV:   9    -0.325456623549E+03    0.17746E-04   -0.90850E-05  6512   0.110E-01    0.512E-02
DAV:  10    -0.325456616884E+03    0.66652E-05   -0.11388E-05  3912   0.682E-02    0.109E-02
DAV:  11    -0.325456618875E+03   -0.19912E-05   -0.26633E-05  4072   0.315E-02
   1 F= -.32545662E+03 E0= -.32545662E+03  d E =-.198636E-30

BiSbF8, as DFT relaxed it:
P-1; a 5.840, b 10.121, c 10.241, α 102.7, β 91.0, γ 90.5
Bi 2i 0.262 0.806 0.636
Bi 2i 0.693 0.082 0.746
Sb 2i 0.258 0.367 0.652
Sb 2i 0.784 0.763 0.933
F 2i 0.781 0.950 0.922
F 2i 0.807 0.582 0.940
F 2i 0.197 0.545 0.632
F 2i 0.335 0.186 0.671
F 2i 0.496 0.216 0.974
F 2i 0.573 0.916 0.588
F 2i 0.986 0.952 0.687
F 2i 0.803 0.135 0.556
F 2i 0.422 0.433 0.812
F 2i 0.064 0.751 0.836
F 2i 0.385 0.970 0.804
F 2i 0.043 0.182 0.905
F 2i 0.467 0.635 0.447
F 2i 0.978 0.355 0.736
F 2i 0.615 0.721 0.767
F 2i 0.889 0.700 0.518
Bi has 6 or 7 F at 2.16–2.62 Å; Sb has 6 F at 1.85–1.93 Å.

The relaxation of BiSbF8 on the coarser k-mesh, printed by the script:
step   energy/eV  volume/Å³  force/(eV/Å)  pressure/GPa  cycles
   1    -524.652    596.674        0.6147         2.784      10
   2  -524.65392    584.817        0.6223         3.225      16
   3  -524.83347    589.771        0.0982         0.124      12
   4   -524.8317    591.853        0.0485         0.115      13
   5  -524.84111    590.518        0.0213         0.141      14

VASP's OSZICAR for BiSbF8, on the final 4×3×3 k-mesh:
       N       E                     dE             d eps       ncg     rms          rms(c)
DAV:   1    -0.524761959199E+03   -0.52476E+03   -0.72578E+00 14368   0.306E+01    0.266E+00
DAV:   2    -0.524834383689E+03   -0.72424E-01   -0.13082E+00 16808   0.115E+01    0.141E+00
DAV:   3    -0.524836265527E+03   -0.18818E-02   -0.18327E-01 16872   0.668E+00    0.809E-01
DAV:   4    -0.524841775937E+03   -0.55104E-02   -0.49526E-02 16872   0.190E+00    0.783E-01
DAV:   5    -0.524842562390E+03   -0.78645E-03   -0.75706E-03 16848   0.891E-01    0.834E-01
DAV:   6    -0.524842727776E+03   -0.16539E-03   -0.16634E-03 16872   0.435E-01    0.146E+00
DAV:   7    -0.524842418774E+03    0.30900E-03   -0.96910E-03 16872   0.116E+00    0.326E-01
DAV:   8    -0.524842350261E+03    0.68513E-04   -0.96763E-04 16496   0.242E-01    0.263E-01
DAV:   9    -0.524842268594E+03    0.81667E-04   -0.90914E-05 10240   0.123E-01    0.180E-01
DAV:  10    -0.524842229176E+03    0.39418E-04   -0.53715E-04 14376   0.168E-01    0.178E-02
DAV:  11    -0.524842235262E+03   -0.60861E-05   -0.28453E-05  7168   0.853E-02
   1 F= -.52484224E+03 E0= -.52484224E+03  d E =-.715800E-13

BiF4, as DFT relaxed it:
P21212; a 5.012, b 5.058, c 11.158, α 90.0, β 90.0, γ 90.0
Bi 2a 0.500 0.500 0.329
Bi 2a 0.000 0.000 0.104
F 4c 0.258 0.334 0.446
F 4c 0.154 0.256 0.960
F 4c 0.226 0.324 0.702
F 4c 0.753 0.152 0.800
Bi has 6 F at 1.97–2.42 Å.

The relaxation of BiF4 on the coarser k-mesh, printed by the script:
step   energy/eV  volume/Å³  force/(eV/Å)  pressure/GPa  cycles
   1  -321.56481    285.162        0.7293         3.429      10
   2  -321.56182    279.497         0.746         4.053      11
   3  -321.70715    284.794        0.1127         0.086      13
   4   -321.6787    280.381        0.2113         -0.06      10
   5  -321.72175    284.092        0.0255         0.015      12
   6  -321.72323    283.052         0.024        -0.127      12
   7   -321.7248    282.903        0.0097        -0.067      11

VASP's OSZICAR for BiF4, on the final 5×5×2 k-mesh:
       N       E                     dE             d eps       ncg     rms          rms(c)
DAV:   1    -0.321738572900E+03   -0.32174E+03   -0.25333E+00  5344   0.248E+01    0.155E+00
DAV:   2    -0.321724162253E+03    0.14411E-01   -0.46221E-01  7248   0.791E+00    0.875E-01
DAV:   3    -0.321723688390E+03    0.47386E-03   -0.69237E-02  7736   0.267E+00    0.553E-01
DAV:   4    -0.321724616772E+03   -0.92838E-03   -0.15425E-02  6640   0.144E+00    0.387E-01
DAV:   5    -0.321724537125E+03    0.79647E-04   -0.17656E-03  6256   0.510E-01    0.763E-02
DAV:   6    -0.321724533825E+03    0.33000E-05   -0.40378E-04  7384   0.283E-01    0.386E-02
DAV:   7    -0.321724532542E+03    0.12833E-05   -0.68839E-05  6312   0.917E-02    0.126E-02
DAV:   8    -0.321724531166E+03    0.13759E-05   -0.11882E-05  3464   0.506E-02
   1 F= -.32172453E+03 E0= -.32172453E+03  d E =-.120859E-25

BiSb2F13, as DFT relaxed it:
P-1; a 5.326, b 8.438, c 10.145, α 85.2, β 86.9, γ 84.6
Bi 2i 0.149 0.353 0.385
Sb 2i 0.323 0.825 0.324
Sb 2i 0.788 0.260 0.117
F 2i 0.482 0.339 0.211
F 2i 0.109 0.194 0.049
F 2i 0.269 0.604 0.308
F 2i 0.135 0.888 0.177
F 2i 0.364 0.923 0.911
F 2i 0.196 0.498 0.564
F 2i 0.635 0.792 0.236
F 2i 0.312 0.617 0.035
F 2i 0.115 0.830 0.706
F 2i 0.939 0.439 0.183
F 2i 0.013 0.825 0.435
F 2i 0.356 0.038 0.361
F 2i 0.522 0.246 0.512
Bi has 8 F at 2.19–2.48 Å; Sb has 6 F at 1.85–1.97 Å.

The relaxation of BiSb2F13 on the coarser k-mesh, printed by the script:
step   energy/eV  volume/Å³  force/(eV/Å)  pressure/GPa  cycles
   1  -370.57113     460.64        0.6257         2.979      15
   2  -370.57847    451.485        0.6374         3.439      15
   3  -370.73593    454.172        0.1052         0.152      14
   4  -370.73034    451.736        0.1156        -0.027      15
   5  -370.74441    451.751        0.0253         0.145      13

VASP's OSZICAR for BiSb2F13, on the final 5×3×3 k-mesh:
       N       E                     dE             d eps       ncg     rms          rms(c)
DAV:   1    -0.370748097080E+03   -0.37075E+03   -0.53137E+00 15044   0.413E+01    0.311E+00
DAV:   2    -0.370739013470E+03    0.90836E-02   -0.66928E-01 16100   0.136E+01    0.146E+00
DAV:   3    -0.370739818095E+03   -0.80462E-03   -0.12456E-01 16100   0.777E+00    0.803E-01
DAV:   4    -0.370743899883E+03   -0.40818E-02   -0.35229E-02 16100   0.143E+00    0.916E-01
DAV:   5    -0.370744678638E+03   -0.77876E-03   -0.39066E-03 16100   0.836E-01    0.687E-01
DAV:   6    -0.370744348974E+03    0.32966E-03   -0.26463E-03 15900   0.155E+00    0.345E-01
DAV:   7    -0.370744382627E+03   -0.33653E-04   -0.61572E-04 14948   0.404E-01    0.820E-02
DAV:   8    -0.370744399217E+03   -0.16589E-04   -0.15616E-04 12404   0.119E-01    0.825E-02
DAV:   9    -0.370744407423E+03   -0.82068E-05   -0.15887E-05  7220   0.773E-02
   1 F= -.37074441E+03 E0= -.37074441E+03  d E =-.453823E-73

BiF3, as DFT relaxed it:
Pnma; a 6.783, b 7.152, c 4.369, α 90.0, β 90.0, γ 90.0
Bi 4c 0.129 0.250 0.431
F 8d 0.336 0.432 0.097
F 4c 0.014 0.750 0.067
Bi has 9 F at 2.37–2.50 Å.

The relaxation of BiF3 on the coarser k-mesh, printed by the script:
step   energy/eV  volume/Å³  force/(eV/Å)  pressure/GPa  cycles
   1  -307.54699     228.61        0.0969         -1.19       9
   2  -307.59726    224.049         0.125        -0.092      11
   3  -307.65786    221.768        0.1264         0.194      11
   4  -307.70431    219.725        0.1034         0.326      11
   5  -307.73547    217.839        0.0805         0.304      11
   6  -307.75267    215.954        0.0863          0.18      11
   7  -307.76546    213.756        0.0919         0.238      13
   8  -307.78129    211.775        0.1127          0.33      12
   9  -307.79204    209.845        0.1089         0.851      13
  10  -307.79732    211.386        0.0959        -0.131      11
  11  -307.80474    211.391        0.0761        -0.072      11
  12  -307.80648    210.785         0.048         0.369      11
  13  -307.81018    211.231        0.0302         0.202      13
  14  -307.81165    211.739        0.0139         0.026      12
  15  -307.81208    211.923         0.009         0.006      11

VASP's OSZICAR for BiF3, on the final 5×4×3 k-mesh:
       N       E                     dE             d eps       ncg     rms          rms(c)
DAV:   1    -0.307856749301E+03   -0.30786E+03   -0.18234E+00  4662   0.239E+01    0.170E+00
DAV:   2    -0.307811762109E+03    0.44987E-01   -0.30545E-01  5720   0.657E+00    0.883E-01
DAV:   3    -0.307811996178E+03   -0.23407E-03   -0.55476E-02  6232   0.201E+00    0.476E-01
DAV:   4    -0.307812734180E+03   -0.73800E-03   -0.14836E-02  5848   0.187E+00    0.206E-01
DAV:   5    -0.307811943541E+03    0.79064E-03   -0.22403E-03  6312   0.801E-01    0.313E-02
DAV:   6    -0.307811998517E+03   -0.54976E-04   -0.45960E-04  5760   0.205E-01    0.384E-02
DAV:   7    -0.307811995951E+03    0.25664E-05   -0.53189E-05  4344   0.106E-01    0.166E-02
DAV:   8    -0.307811992284E+03    0.36670E-05   -0.16223E-05  3032   0.553E-02
   1 F= -.30781199E+03 E0= -.30781199E+03  d E =-.283246-157

TaF5, as DFT relaxed it:
C2/m; a 9.342, b 14.132, c 4.850, α 90.0, β 98.9, γ 90.0
Ta 4h 0.500 0.706 0.500
Ta 4i 0.263 0.000 0.239
F 8j 0.627 0.099 0.860
F 4i 0.649 0.000 0.386
F 8j 0.877 0.096 0.621
F 4i 0.126 0.000 0.915
F 8j 0.622 0.208 0.373
F 8j 0.385 0.688 0.153
Ta has 6 F at 1.84–2.07 Å.

The relaxation of TaF5 on the coarser k-mesh, printed by the script:
step   energy/eV  volume/Å³  force/(eV/Å)  pressure/GPa  cycles
   1  -342.34573    366.333        0.1196        -1.228      10
   2  -342.40346    359.055        0.1193        -1.074      12
   3  -342.50992    344.453         0.114        -0.763      13
   4  -342.59123    329.121        0.1116        -0.265      12
   5  -342.61444    315.495        0.0697         0.246      11
   6  -342.61008     314.48        0.0945         0.238      12
   7   -342.6186    317.573        0.0252        -0.036      16
   8  -342.61885    316.327        0.0053         0.087      10

VASP's OSZICAR for TaF5, on the final 5×3×3 k-mesh:
       N       E                     dE             d eps       ncg     rms          rms(c)
DAV:   1    -0.342840338685E+03   -0.34284E+03   -0.52038E+00  5448   0.156E+01    0.814E+01
DAV:   2    -0.342613260529E+03    0.22708E+00   -0.48828E-01  6272   0.608E+00    0.476E+01
DAV:   3    -0.342621451379E+03   -0.81908E-02   -0.69092E-02  6408   0.276E+00    0.539E+00
DAV:   4    -0.342619461069E+03    0.19903E-02   -0.67673E-03  6288   0.111E+00    0.518E-01
DAV:   5    -0.342619509065E+03   -0.47996E-04   -0.26008E-03  5808   0.342E-01    0.147E-01
DAV:   6    -0.342619512585E+03   -0.35194E-05   -0.54465E-04  5728   0.352E-01    0.709E-02
DAV:   7    -0.342619481117E+03    0.31467E-04   -0.93594E-05  5528   0.134E-01    0.484E-02
DAV:   8    -0.342619476323E+03    0.47946E-05   -0.67794E-05  4944   0.882E-02
   1 F= -.34261948E+03 E0= -.34261948E+03  d E =-.457446E-56

Bi3F13, as DFT relaxed it:
P-1; a 7.721, b 8.682, c 8.692, α 115.6, β 94.5, γ 110.3
Bi 2i 0.673 0.837 0.820
Bi 2i 0.618 0.697 0.231
Bi 2i 0.096 0.696 0.347
F 2i 0.593 0.199 0.181
F 2i 0.185 0.951 0.567
F 2i 0.633 0.198 0.680
F 2i 0.577 0.548 0.729
F 2i 0.071 0.160 0.186
F 2i 0.027 0.196 0.770
F 2i 0.180 0.602 0.494
F 2i 0.824 0.620 0.380
F 2i 0.762 0.111 0.926
F 2i 0.640 0.462 0.010
F 2i 0.027 0.458 0.129
F 2i 0.700 0.849 0.065
F 2i 0.625 0.797 0.570
Bi has 6 or 8 F at 1.96–2.57 Å.

The relaxation of Bi3F13 on the coarser k-mesh, printed by the script:
step   energy/eV  volume/Å³  force/(eV/Å)  pressure/GPa  cycles
   1  -488.82912    477.052        0.7347         3.428      10
   2  -488.82292    467.574        0.7552         4.033      11
   3  -489.07487     472.58        0.1218         0.389      12
   4  -489.06039    476.479        0.1176        -0.199      11
   5  -489.08994    474.623        0.0375         -0.08      13

VASP's OSZICAR for Bi3F13, on the final 4×3×4 k-mesh:
       N       E                     dE             d eps       ncg     rms          rms(c)
DAV:   1    -0.489152045038E+03   -0.48915E+03   -0.41743E+00 11996   0.241E+01    0.217E+00
DAV:   2    -0.489088357593E+03    0.63687E-01   -0.67279E-01 16416   0.855E+00    0.117E+00
DAV:   3    -0.489089053598E+03   -0.69601E-03   -0.13060E-01 16888   0.256E+00    0.859E-01
DAV:   4    -0.489089565938E+03   -0.51234E-03   -0.20360E-02 15872   0.161E+00    0.561E-01
DAV:   5    -0.489089684298E+03   -0.11836E-03   -0.24017E-03 13320   0.501E-01    0.922E-02
DAV:   6    -0.489089667354E+03    0.16944E-04   -0.50910E-04 16400   0.284E-01    0.442E-02
DAV:   7    -0.489089679567E+03   -0.12213E-04   -0.69544E-05 10156   0.701E-02    0.111E-02
DAV:   8    -0.489089682447E+03   -0.28790E-05   -0.13298E-05  6608   0.352E-02
   1 F= -.48908968E+03 E0= -.48908968E+03  d E =-.579966E-50

BiSb3F18, as DFT relaxed it:
R3c; a 9.221, b 9.221, c 26.643, α 90.0, β 90.0, γ 120.0
Bi 6a 0.000 0.000 0.045
Sb 18b 0.689 0.660 0.260
F 18b 0.175 0.905 0.307
F 18b 0.144 0.371 0.209
F 18b 0.808 0.275 0.312
F 18b 0.278 0.470 0.052
F 18b 0.098 0.885 0.108
F 18b 0.239 0.148 0.238
Bi has 9 F at 2.39–2.41 Å; Sb has 6 F at 1.86–1.98 Å.

The relaxation of BiSb3F18 on the coarser k-mesh, printed by the script:
step   energy/eV  volume/Å³  force/(eV/Å)  pressure/GPa  cycles
   1   -478.0143    659.933        0.6072         2.909      11
   2  -478.00952     646.82        0.6229         3.366      16
   3  -478.21545    658.131        0.0662        -0.053      15
   4  -478.21148    651.125        0.0473          0.13      15
   5  -478.22333    654.021        0.0177        -0.022      18

VASP's OSZICAR for BiSb3F18, on the final 4×3×3 k-mesh:
       N       E                     dE             d eps       ncg     rms          rms(c)
DAV:   1    -0.478121097074E+03   -0.47812E+03   -0.10024E+01 13600   0.363E+01    0.299E+00
DAV:   2    -0.478214747400E+03   -0.93650E-01   -0.17547E+00 18064   0.916E+00    0.154E+00
DAV:   3    -0.478217073331E+03   -0.23259E-02   -0.16038E-01 18088   0.499E+00    0.762E-01
DAV:   4    -0.478221220982E+03   -0.41477E-02   -0.42040E-02 18088   0.216E+00    0.416E-01
DAV:   5    -0.478221977999E+03   -0.75702E-03   -0.90900E-03 17936   0.103E+00    0.471E-01
DAV:   6    -0.478221894834E+03    0.83166E-04   -0.14852E-03 17496   0.392E-01    0.953E-01
DAV:   7    -0.478222186590E+03   -0.29176E-03   -0.93452E-04 17408   0.576E-01    0.769E-02
DAV:   8    -0.478222227936E+03   -0.41346E-04   -0.31376E-04 16664   0.127E-01    0.260E-02
DAV:   9    -0.478222228126E+03   -0.19007E-06   -0.16707E-05  8032   0.659E-02
   1 F= -.47822223E+03 E0= -.47822223E+03  d E =-.288736E-31

The lowest states of the two searches for BiSbF8, in the potential:
group   atoms  Å³/atom  meV/atom
P-1        40    14.92       0.0
P21212     20    13.89       3.6
P21/m      40    15.44       5.0
P1         40    15.43       5.2
P-1        20    15.57       9.8
P-1        20    15.57       9.8
P1         20    14.95      10.5
P-1        20    14.22      11.0
P21        20    14.60      11.3
C2         20    14.60      11.5
Pc         20    14.67      11.6
P-1        20    14.65      11.8

The lowest of them:
P-1; a 5.874, b 10.165, c 10.243, α 102.6, β 91.3, γ 90.2
Bi 2i 0.259 0.809 0.637
Bi 2i 0.692 0.078 0.742
Sb 2i 0.261 0.367 0.650
Sb 2i 0.784 0.763 0.932
F 2i 0.775 0.947 0.918
F 2i 0.809 0.585 0.939
F 2i 0.196 0.542 0.629
F 2i 0.343 0.190 0.670
F 2i 0.485 0.213 0.970
F 2i 0.573 0.915 0.590
F 2i 0.986 0.953 0.683
F 2i 0.795 0.134 0.555
F 2i 0.427 0.434 0.807
F 2i 0.052 0.751 0.830
F 2i 0.380 0.971 0.799
F 2i 0.037 0.180 0.911
F 2i 0.473 0.637 0.452
F 2i 0.990 0.353 0.736
F 2i 0.608 0.723 0.771
F 2i 0.891 0.703 0.515
Bi has 6 F at 2.12–2.58 Å; Sb has 6 F at 1.84–1.92 Å.

The lowest states of the two searches for BiSb2F13, in the potential:
group  atoms  Å³/atom  meV/atom
P-1       32    14.39       0.0
P-1       32    14.24       2.7
P1        64    14.52       6.0
P-1       64    15.93       6.6
P1        32    15.03       8.5
P-1       32    15.71       9.1
P-1       32    15.71       9.1
P-1       32    15.69       9.3
P-1       32    15.81       9.3
P1        32    16.56      14.1
Cc        32    14.70      17.3
P1        64    14.34      17.6

The lowest of them:
P-1; a 5.396, b 8.438, c 10.196, α 85.8, β 87.0, γ 84.8
Bi 2i 0.146 0.354 0.385
Sb 2i 0.321 0.822 0.327
Sb 2i 0.789 0.260 0.121
F 2i 0.493 0.339 0.215
F 2i 0.101 0.191 0.054
F 2i 0.273 0.601 0.311
F 2i 0.130 0.879 0.185
F 2i 0.363 0.920 0.909
F 2i 0.187 0.500 0.564
F 2i 0.623 0.794 0.237
F 2i 0.304 0.616 0.028
F 2i 0.114 0.828 0.706
F 2i 0.946 0.435 0.187
F 2i 0.022 0.817 0.440
F 2i 0.346 0.034 0.365
F 2i 0.518 0.247 0.514
Bi has 8 F at 2.15–2.52 Å; Sb has 6 F at 1.84–1.95 Å.

The lowest states of the two searches for BiSb3F18, in the potential:
group  atoms  Å³/atom  meV/atom
R3c       44    15.00       0.0
C2        44    14.86       4.9
P1        22    15.12       5.8
P1        44    15.13       5.8
C2        22    15.22       6.7
P1        22    15.61       7.0
P1        22    15.52       7.4
P1        22    15.52       7.4
P1        44    15.04       8.0
P1        44    15.39       8.4
C2        44    15.37       8.6
P1        44    16.64       8.7

The lowest of them:
R3c; a 9.244, b 9.244, c 26.751, α 90.0, β 90.0, γ 120.0
Bi 6a 0.000 0.000 0.045
Sb 18b 0.686 0.658 0.260
F 18b 0.180 0.903 0.307
F 18b 0.142 0.373 0.210
F 18b 0.815 0.285 0.311
F 18b 0.278 0.469 0.052
F 18b 0.098 0.887 0.107
F 18b 0.242 0.146 0.239
Bi has 9 F at 2.38–2.42 Å; Sb has 6 F at 1.84–1.96 Å.

The lowest states of the two searches for Bi2SbF13, in the potential:
group  atoms  Å³/atom  meV/atom
P-1       32    16.19       0.0
P1        32    16.13       1.3
P1        32    16.15       1.5
P-1       32    16.09       2.0
P1        32    16.13       6.3
P1        32    15.72       8.5
P1        16    15.67      15.4
P1        32    15.63      16.5
P1        32    15.62      16.7
P1        32    15.59      16.8
P1        32    15.61      16.9
P1        32    15.64      17.1

The lowest of them:
P-1; a 7.375, b 8.385, c 8.557, α 80.8, β 89.5, γ 82.8
Bi 2i 0.495 0.789 0.291
Bi 2i 0.524 0.667 0.836
Sb 2i 0.983 0.686 0.702
F 2i 0.245 0.214 0.679
F 2i 0.462 0.202 0.946
F 2i 0.811 0.231 0.222
F 2i 0.239 0.394 0.350
F 2i 0.530 0.968 0.745
F 2i 0.458 0.456 0.701
F 2i 0.833 0.735 0.878
F 2i 0.892 0.893 0.601
F 2i 0.063 0.485 0.818
F 2i 0.104 0.634 0.523
F 2i 0.446 0.774 0.520
F 2i 0.661 0.456 0.980
F 2i 0.241 0.789 0.241
Bi has 6 or 8 F at 1.93–2.53 Å; Sb has 6 F at 1.85–1.93 Å.

The lowest states of the two searches for Bi3SbF18, in the potential:
group  atoms  Å³/atom  meV/atom
C2        22    15.76       0.0
C2        22    15.75       0.0
P1        44    15.78       0.1
P1        44    15.66       0.3
P1        44    15.68       0.5
P1        44    15.67       0.6
P1        44    15.68       0.6
P1        44    15.68       0.6
P1        44    15.67       0.7
P1        44    15.66       0.7
P1        44    15.67       0.7
P1        44    15.67       0.7

The lowest of them:
C2; a 11.761, b 9.114, c 6.763, α 90.0, β 107.0, γ 90.0
Bi 4c 0.827 0.238 0.669
Bi 2b 0.000 0.512 0.500
Sb 2a 0.000 0.768 0.000
F 4c 0.353 0.598 0.894
F 4c 0.352 0.600 0.469
F 4c 0.149 0.700 0.563
F 4c 0.802 0.396 0.842
F 4c 0.998 0.310 0.722
F 4c 0.816 0.401 0.451
F 4c 0.015 0.897 0.798
F 4c 0.163 0.750 0.116
F 4c 0.015 0.605 0.820
Bi has 6 or 8 F at 1.93–2.40 Å; Sb has 6 F at 1.85–1.96 Å.

The lowest states of the two searches for TaBiSbF13, in the potential:
group  atoms  Å³/atom  meV/atom
P21       32    14.00       0.0
P21       32    14.18       2.0
P21       32    14.27       2.3
P1        32    14.75       4.9
P1        32    14.61       5.0
P1        32    14.64       5.1
P1        32    14.62       6.7
P1        16    14.30       9.0
P1        32    14.57       9.2
P1        16    14.43       9.3
P1        16    14.82       9.9
P1        16    14.47       9.9

The lowest of them:
P1; a 4.922, b 5.035, c 18.248, α 82.1, β 90.0, γ 90.0
Ta 0.271 0.532 0.931
Ta 0.771 0.445 0.104
Bi 0.272 0.708 0.582
Bi 0.772 0.272 0.453
Sb 0.272 0.838 0.319
Sb 0.772 0.141 0.717
F 0.498 0.028 0.250
F 0.045 0.716 0.250
F 0.051 0.134 0.333
F 0.551 0.845 0.702
F 0.992 0.451 0.702
F 0.997 0.951 0.785
F 0.033 0.417 0.865
F 0.467 0.214 0.946
F 0.021 0.364 0.017
F 0.009 0.263 0.170
F 0.533 0.560 0.170
F 0.575 0.142 0.089
F 0.075 0.835 0.946
F 0.509 0.714 0.866
F 0.521 0.613 0.018
F 0.045 0.651 0.394
F 0.499 0.950 0.394
F 0.493 0.528 0.333
F 0.999 0.029 0.641
F 0.112 0.005 0.496
F 0.545 0.328 0.641
F 0.967 0.763 0.089
F 0.545 0.262 0.785
F 0.932 0.483 0.539
F 0.612 0.975 0.540
F 0.432 0.497 0.496
Ta has 6 F at 1.83–2.08 Å; Bi has 6 F at 2.17–2.46 Å; Sb has 6 F at 1.84–1.92 Å.

The lowest states of the two searches for TaBi2SbF18, in the potential:
group  atoms  Å³/atom  meV/atom
P1        22    14.93       0.0
P1        44    14.93       0.6
P1        44    14.96       0.7
P1        44    14.96       0.8
P1        44    14.94       0.9
P1        44    14.95       0.9
P1        22    15.07       2.8
P1        44    14.99       3.6
P1        44    15.12       3.8
P1        44    15.53       3.8
P1        44    15.13       4.1
P1        22    14.86       4.3

The lowest of them:
P1; a 4.990, b 7.895, c 8.610, α 82.4, β 79.0, γ 83.1
Ta 0.320 0.397 0.319
Bi 0.772 0.959 0.169
Bi 0.707 0.076 0.663
Sb 0.657 0.547 0.758
F 0.528 0.318 0.788
F 0.134 0.587 0.401
F 0.799 0.768 0.715
F 0.050 0.244 0.412
F 0.308 0.644 0.833
F 0.656 0.485 0.263
F 0.744 0.516 0.959
F 0.215 0.436 0.125
F 0.579 0.580 0.553
F 0.992 0.424 0.684
F 0.498 0.263 0.493
F 0.693 0.007 0.943
F 0.436 0.850 0.235
F 0.797 0.951 0.402
F 0.004 0.753 0.119
F 0.323 0.011 0.709
F 0.526 0.183 0.208
F 0.064 0.109 0.102
Ta has 6 F at 1.82–2.11 Å; Bi has 4 or 6 F at 1.93–2.39 Å; Sb has 6 F at 1.84–1.96 Å.

The lowest states of the two searches for TaBiF8, in the potential:
group   atoms  Å³/atom  meV/atom
P21212     20    14.07       0.0
P21212     20    14.07       0.0
P1         20    13.41       3.4
P1         20    13.40       3.5
C2         20    12.73       5.1
P-1        20    13.20       5.2
P-1        20    13.19       5.2
P-1        20    12.74       6.0
P-1        20    13.70       6.2
P-1        20    13.63       6.2
C2         20    15.15       7.6
P21        20    13.23       8.1

The lowest of them:
P21212; a 5.012, b 5.013, c 11.204, α 90.0, β 90.0, γ 90.0
Ta 2b 0.500 0.000 0.674
Bi 2b 0.000 0.500 0.897
F 4c 0.800 0.777 0.702
F 4c 0.339 0.770 0.797
F 4c 0.250 0.662 0.037
F 4c 0.338 0.787 0.561
Ta has 6 F at 1.84–1.97 Å; Bi has 6 F at 2.17–2.44 Å.

The lowest states of the two searches for BiF4, in the potential:
group   atoms  Å³/atom  meV/atom
P21212     20    14.26       0.0
P1         20    15.27       8.1
P-1        20    16.18      13.1
P-1        20    16.18      13.1
P-1        20    14.67      13.9
Pc         20    15.15      14.8
P2         20    14.71      14.8
P-1        20    15.13      17.0
P-1        20    14.87      17.1
Pnc2       20    14.01      17.8
P1         20    14.83      18.1
P-1        20    14.94      18.5

The lowest of them:
P21212; a 5.037, b 5.051, c 11.209, α 90.0, β 90.0, γ 90.0
Bi 2a 0.500 0.500 0.326
Bi 2a 0.000 0.000 0.102
F 4c 0.268 0.333 0.442
F 4c 0.163 0.251 0.962
F 4c 0.228 0.315 0.703
F 4c 0.764 0.157 0.801
Bi has 6 F at 1.94–2.44 Å.

The lowest states of the two searches for Bi3F13, in the potential:
group  atoms  Å³/atom  meV/atom
P-1       32    14.91       0.0
P-1       32    14.89       2.9
P-1       32    15.19       3.4
P1        32    15.34       6.5
P-1       32    15.77       9.3
P-1       64    15.49       9.4
P1        32    15.20      11.1
P1        32    15.13      13.0
P4/n      32    15.06      14.4
P-1       32    16.89      15.5
P1        32    15.07      16.0
P1        32    15.25      16.1

The lowest of them:
P-1; a 7.722, b 8.693, c 8.710, α 115.4, β 110.2, γ 94.7
Bi 2i 0.331 0.181 0.169
Bi 2i 0.383 0.771 0.306
Bi 2i 0.906 0.652 0.303
F 2i 0.407 0.817 0.793
F 2i 0.815 0.440 0.051
F 2i 0.357 0.313 0.793
F 2i 0.425 0.268 0.452
F 2i 0.922 0.817 0.835
F 2i 0.973 0.228 0.800
F 2i 0.820 0.506 0.393
F 2i 0.172 0.617 0.375
F 2i 0.243 0.075 0.899
F 2i 0.361 0.989 0.535
F 2i 0.981 0.866 0.539
F 2i 0.303 0.939 0.157
F 2i 0.377 0.427 0.207
Bi has 6 F at 1.93–2.48 Å.
